# A pull to the peak of the stress for F1-34: BaSrMo3PbO9

Its self-consistent runs, the preliminary ones and those for corrections included. Energies and band edges depend on the cutoff and k-points, and different programs and functionals share no zero
| Program | Functional | Cutoff (eV) | Cell | Å³/atom | k-points | Energy (eV) | Pressure (GPa) | Largest force (eV/Å) |
| --- | --- | --- | --- | --- | --- | --- | --- | --- |
| Our DFT code | r2scan+rvv10 (spin) | 500 | Ba4Sr4Pb4Mo12O36 | 12.761 | 10 | −165833.82160 | 1.511 | 0.1397 |
| Our DFT code | r2scan+rvv10 (spin) | 500 | Ba4Sr4Pb4Mo12O36 | 12.874 | 26 | −165834.15378 | −0.000 | 0.0058 |
| Our DFT code | r2scan+rvv10 (spin) | 500 | Ba4Sr4Pb4Mo12O36 | 12.874 | 42 | −165834.15369 | −0.008 | 0.0173 |
| Our DFT code | r2scan+rvv10 (spin) | 500 | Ba4Sr4Pb4Mo12O36 | 12.930 | 36 | −165834.09612 | −1.032 | 0.0018 |
| Our DFT code | r2scan+rvv10 (spin) | 500 | Ba4Sr4Pb4Mo12O36 | 13.078 | 36 | −165834.00792 | −2.920 | 0.0007 |
| Our DFT code | r2scan+rvv10 (spin) | 500 | Ba4Sr4Pb4Mo12O36 | 13.038 | 36 | −165834.02137 | −2.375 | 0.0007 |
| Our DFT code | r2scan+rvv10 (spin) | 500 | Ba4Sr4Pb4Mo12O36 | 12.916 | 36 | −165834.09662 | −0.854 | 0.0008 |
| Our DFT code | r2scan+rvv10 (spin) | 500 | Ba4Sr4Pb4Mo12O36 | 13.036 | 36 | −165833.34365 | −2.554 | 0.0008 |
| Our DFT code | r2scan+rvv10 (spin) | 500 | Ba4Sr4Pb4Mo12O36 | 13.036 | 36 | −165833.34389 | −2.555 | 0.0019 |
| Our DFT code | r2scan+rvv10 (spin) | 500 | Ba4Sr4Pb4Mo12O36 | 13.176 | 36 | −165831.44418 | −3.366 | 0.0078 |
| Our DFT code | r2scan+rvv10 (spin) | 500 | Ba4Sr4Pb4Mo12O36 | 13.218 | 36 | −165831.45015 | −3.958 | 0.0103 |
| Our DFT code | r2scan+rvv10 (spin) | 500 | Ba4Sr4Pb4Mo12O36 | 13.212 | 36 | −165831.45025 | −3.869 | 0.0101 |
| Our DFT code | r2scan+rvv10 (spin) | 500 | Ba4Sr4Pb4Mo12O36 | 13.368 | 36 | −165829.07225 | −4.172 | 0.0089 |
| Our DFT code | r2scan+rvv10 (spin) | 500 | Ba4Sr4Pb4Mo12O36 | 13.431 | 36 | −165829.08792 | −4.977 | 0.0050 |
| Our DFT code | r2scan+rvv10 (spin) | 500 | Ba4Sr4Pb4Mo12O36 | 13.634 | 36 | −165826.32370 | −3.387 | 0.0125 |
| Our DFT code | r2scan+rvv10 (spin) | 500 | Ba4Sr4Pb4Mo12O36 | 13.740 | 36 | −165826.36384 | −4.401 | 0.0080 |
| Our DFT code | r2scan+rvv10 (spin) | 500 | Ba4Sr4Pb4Mo12O36 | 13.757 | 36 | −165826.36437 | −4.632 | 0.0099 |
| Our DFT code | r2scan+rvv10 (spin) | 500 | Ba4Sr4Pb4Mo12O36 | 13.323 | 36 | −165830.34656 | −4.448 | 0.0107 |
| Our DFT code | r2scan+rvv10 (spin) | 500 | Ba4Sr4Pb4Mo12O36 | 13.311 | 36 | −165830.34754 | −4.263 | 0.0109 |
| Our DFT code | r2scan+rvv10 (spin) | 500 | Ba4Sr4Pb4Mo12O36 | 13.595 | 36 | −165827.63317 | −5.974 | 0.0051 |
| Our DFT code | r2scan+rvv10 (spin) | 500 | Ba4Sr4Pb4Mo12O36 | 13.566 | 36 | −165827.63590 | −5.626 | 0.0063 |
| Our DFT code | r2scan+rvv10 (spin) | 500 | Ba4Sr4Pb4Mo12O36 | 13.499 | 36 | −165828.38076 | −5.339 | 0.0079 |
| Our DFT code | r2scan+rvv10 (spin) | 500 | Ba4Sr4Pb4Mo12O36 | 13.662 | 36 | −165826.88171 | −6.187 | 0.0103 |
| Our DFT code | r2scan+rvv10 (spin) | 500 | Ba4Sr4Pb4Mo12O36 | 13.616 | 36 | −165826.88998 | −5.653 | 0.0070 |
